# Thermodynamic integration for S1: BaTi4Ge8

Its self-consistent runs, the preliminary ones and those for corrections included. Energies and band edges depend on the cutoff and k-points, and different programs and functionals share no zero
| Program | Functional | Cutoff (eV) | Cell | Å³/atom | k-points | Energy (eV) | Pressure (GPa) | Largest force (eV/Å) |
| --- | --- | --- | --- | --- | --- | --- | --- | --- |
| VASP | r2scan+rvv10 | 600 | Ba2Ti8Ge16 | 18.459 | 40 | −401.94720 | 0.063 | 0.0779 |
| VASP | r2scan+rvv10 | 600 | Ba4Ti16Ge32 | 20.978 | 14 | −777.76173 | 0.039 | 3.8673 |
| VASP | r2scan+rvv10 | 600 | Ba4Ti16Ge32 | 22.118 | 13 | −771.61510 | −0.613 | 4.4378 |
| VASP | r2scan+rvv10 | 600 | Ba4Ti16Ge32 | 24.509 | 14 | −764.34051 | −2.995 | 3.9816 |
| VASP | r2scan+rvv10 | 600 | Ba4Ti16Ge32 | 18.778 | 13 | −800.36352 | 0.199 | 2.2762 |
| VASP | r2scan+rvv10 | 600 | Ba4Ti16Ge32 | 24.140 | 14 | −762.84003 | −2.487 | 3.9791 |
| VASP | r2scan+rvv10 | 600 | Ba4Ti16Ge32 | 22.645 | 13 | −769.78423 | −1.646 | 4.0276 |
| VASP | r2scan+rvv10 | 600 | Ba4Ti16Ge32 | 20.348 | 14 | −788.07657 | −1.846 | 3.6255 |
| VASP | r2scan+rvv10 | 600 | Ba4Ti16Ge32 | 19.312 | 13 | −794.50822 | −0.366 | 3.9864 |
| VASP | r2scan+rvv10 | 600 | Ba4Ti16Ge32 | 25.535 | 14 | −765.23468 | −3.030 | 3.7646 |
| VASP | r2scan+rvv10 | 600 | Ba4Ti16Ge32 | 19.857 | 13 | −792.61968 | −2.291 | 3.4826 |
| VASP | r2scan+rvv10 | 600 | Ba4Ti16Ge32 | 19.097 | 14 | −799.72642 | −1.418 | 2.1990 |
| VASP | r2scan+rvv10 | 600 | Ba4Ti16Ge32 | 19.052 | 13 | −796.76977 | 0.020 | 2.8299 |
| VASP | r2scan+rvv10 | 600 | Ba4Ti16Ge32 | 24.034 | 14 | −759.33658 | −1.433 | 4.0210 |
